# HSE06 under pressure for S1: Zn3Ag2As2O9

Its self-consistent runs, the preliminary ones and those for corrections included. Energies and band edges depend on the cutoff and k-points, and different programs and functionals share no zero. A gap that is reported also takes in k-points off these meshes
| Program | Functional | Cutoff (eV) | Cell | Å³/atom | k-points | Energy (eV) | Band edges on its mesh (eV) | Pressure (GPa) | Largest force (eV/Å) |
| --- | --- | --- | --- | --- | --- | --- | --- | --- | --- |
| Our DFT code | r2scan+rvv10 | 500 | Ag2Zn3As2O9 | 12.565 | 123 | −40016.07681 | 7.8499 9.1671 | −0.275 | 0.0009 |
| Our DFT code | r2scan+rvv10 | 500 | Ag2Zn3As2O9 | 12.692 | 123 | −40016.06399 | 7.7071 8.9960 | −1.278 | 0.0009 |
| Our DFT code | r2scan+rvv10 | 500 | Ag2Zn3As2O9 | 12.692 | 123 | −40016.06471 | 7.6974 8.9860 | −1.278 | 0.0009 |
| Our DFT code | r2scan+rvv10 | 500 | Ag2Zn3As2O9 | 12.692 | 123 | −40016.06487 | 7.7027 9.0009 | −1.255 | 0.0013 |
| Our DFT code | r2scan+rvv10 | 500 | Ag2Zn3As2O9 | 12.565 | 123 | −40016.07199 | 7.8484 9.1701 | −0.230 | 0.0008 |
| Our DFT code | r2scan+rvv10 | 500 | Ag2Zn3As2O9 | 12.565 | 123 | −40016.07125 | 7.8331 9.1517 | −0.640 | 0.0015 |
| Our DFT code | r2scan+rvv10 | 500 | Ag2Zn3As2O9 | 12.565 | 123 | −40016.07404 | 7.8525 9.1689 | −0.262 | 0.0007 |
| Our DFT code | r2scan+rvv10 | 500 | Ag2Zn3As2O9 | 12.317 | 123 | −40016.06262 | 8.1488 9.4963 | 1.353 | 0.0007 |
| Our DFT code | r2scan+rvv10 | 500 | Ag2Zn3As2O9 | 12.819 | 123 | −40016.05146 | 7.5823 8.8430 | −1.821 | 0.0007 |
| Our DFT code | r2scan+rvv10 | 500 | Ag2Zn3As2O9 | 12.317 | 123 | −40016.06265 | 8.1489 9.4955 | 1.333 | 0.0006 |
| Our DFT code | r2scan+rvv10 | 500 | Ag2Zn3As2O9 | 12.819 | 123 | −40016.05146 | 7.5832 8.8437 | −1.808 | 0.0007 |
| Our DFT code | hse06 | 500 | Ag2Zn3As2O9 | 12.565 | 51 | −39959.76771 | 7.0081 9.5928 |  |  |
| Our DFT code | r2scan+rvv10 | 500 | Ag2Zn3As2O9 | 12.317 | 26 | −40016.06213 | 8.1496 9.4955 |  |  |
| Our DFT code | r2scan+rvv10 | 500 | Ag2Zn3As2O9 | 12.565 | 26 | −40016.07627 | 7.8409 9.1671 |  |  |
| Our DFT code | r2scan+rvv10 | 500 | Ag2Zn3As2O9 | 12.819 | 26 | −40016.05090 | 7.5912 8.8437 |  |  |
| Our DFT code | hse06 | 500 | Ag2Zn3As2O9 | 12.317 | 51 | −39959.67287 | 7.3011 9.9204 |  |  |
| Our DFT code | hse06 | 500 | Ag2Zn3As2O9 | 12.565 | 51 | −39959.77459 | 6.9960 9.5983 |  |  |
| Our DFT code | hse06 | 500 | Ag2Zn3As2O9 | 12.819 | 51 | −39959.83465 | 6.7352 9.2800 |  |  |
